# Thermal expansion and heat capacity: YbUCr2Se6, polymorph F3

The nominal charges in YbUCr2Se6 are Yb +3, U +3, Cr +3 and Se -2.

Thermal expansion and heat capacity of polymorph F3, from harmonic phonons in PET-OMat
Polymorph F3's values are those of ordering F3-1 (P2_1/m, 20 atoms) alone. It stands for 99% of the weight at 300 K, which is its own and that of any other orderings that weren't calculated and are assigned to it. It is periodic, so disorder among the sites isn't included.
| At 300 K | Value | Error bar | The bar covers |
| --- | --- | --- | --- |
| Volume expansion, first order (10⁻⁶/K) | 42.0 | ±0.9 | supercell, mesh and strain; the two theories |
| Volume expansion, quasi-harmonic over volume (10⁻⁶/K) | 42.4 | ±1.2 | the two theories; the fit's range |
| Grüneisen parameter, αBV/Cv | 1.48 | ±0.03 | supercell, mesh and strain; the two theories |
| Cp (J/(K mol of atoms)) | 24.39 | ±0.04 | supercell, mesh and strain; the expansion's bar |
| Vibrational entropy (J/(K mol of atoms)) | 37.90 | ±0.01 | supercell, mesh and strain |
| Static bulk modulus (GPa) | 63.2 | ±0.1 | supercell, mesh and strain |
| Bulk modulus, quasi-harmonic over volume (GPa) | 60.4 | ±0.2 | the fit's range |
| Cp (J/(g K)) | 0.247 | ±0.001 | supercell, mesh and strain; the expansion's bar |
| Debye temperature of the hot limit, from the mean square frequency (K) | 275 | not calculated | nothing |

Linear expansion of F3 at 300 K, to first order (10⁻⁶/K)
| Run | Along a | Along b | Along c | Least principal value | Middle | Greatest |
| --- | --- | --- | --- | --- | --- | --- |
| Main | 17.4 | 17.9 | 7.4 | 6.7 | 17.2 | 18.1 |
| Repeated with other settings | 13.8 | 17.1 | 9.6 | 9.6 | 14.4 | 17.1 |

Against temperature
| T (K) | Volume expansion, first order (10⁻⁶/K) | Volume expansion, quasi-harmonic over volume (10⁻⁶/K) | Cp, first order (J/(g K)) | Bulk modulus, quasi-harmonic over volume (GPa) |
| --- | --- | --- | --- | --- |
| 100 | 30.3 | 29.2 | 0.182 | 63.0 |
| 200 | 39.7 | 39.2 | 0.233 | 61.7 |
| 300 | 42.0 | 42.4 | 0.247 | 60.4 |
| 400 | 42.8 | 44.3 | 0.253 | 59.1 |
| 600 | 43.4 | 47.3 | 0.260 | 56.5 |
| 900 | 43.7 | 51.8 | 0.266 | 52.3 |

Sources of the error bar on the first-order volume expansion of F3, added in quadrature
| Source | Arithmetic | Change (10⁻⁶/K) |
| --- | --- | --- |
| supercell, mesh and strain | 41.13 − 41.96 | −0.83 |
| the two theories | 42.42 − 41.96 | 0.46 |

Limits and warnings
No bar covers anharmonicity beyond the quasi-harmonic level or the functional's error.
As relaxed in the potential, F3 has only the symmetry P1 within the tolerance used, so tensors' entries that DFT's P2_1/m forbids, and small differences between its equal sites, shouldn't be trusted. This potential isn't exactly invariant under rotation, so that need not be a real distortion.
The potential has no spins, so magnetic order, its heat capacity and its coupling to the lattice are left out.
No separate long-range electric term is added to the phonons, so the splitting of longitudinal from transverse optical modes is missing at Γ and rough near it.
Values above room temperature assume that the phase survives. The electrons' heat capacity is left out.

Potential
The potential here is PET-OMat (pet-omat-s v1.0.0), an open one that learned PBE and covers these elements. It has no spin–orbit coupling, and no bar covers that. U is given a mass of 238.03, and the heat and damage of radioactive decay are left out.

Wall time and hardware
The relaxation and the phonons at rest, under strain and at each volume, with their tests, in PET-OMat, for F3 (20 atoms in the cell): 166 s on 60 CPU cores, of which the potential used 32.
